# A comparison of methods: Fe3Si4Se12F (part 1 of 2)

The nominal charges in Fe3Si4Se12F are Fe +3, Si +4, Se -2 and F -1.

VASP's OUTCAR for polymorph S1, relaxed in r2SCAN+D3(BJ)
  FREE ENERGIE OF THE ION-ELECTRON SYSTEM (eV)
  ---------------------------------------------------
  free  energy   TOTEN  =      -271.11705633 eV
  energy  without entropy=     -271.07929375  energy(sigma->0) =     -271.09817504
 Edisp (eV)   -2.93456
  in kB      -0.18919    -1.68559    -1.82012    -0.03686    -0.59857     0.00295
  external pressure =       -1.23 kB  Pullay stress =        0.00 kB
 VOLUME and BASIS-vectors are now :
 -----------------------------------------------------------------------------
  energy-cutoff  :      600.00
  volume of cell :      469.87
      direct lattice vectors                 reciprocal lattice vectors
     3.499641487  0.000458618  0.000242695     0.285743490  0.000284500  0.000399284
    -0.006028489  6.039560497  0.010880406    -0.000022016  0.165566656  0.004598588
    -0.030447430 -0.617420313 22.229332185    -0.000003109 -0.000081042  0.044983352
  length of vectors
     3.499641526  6.039573306 22.237925809     0.285743911  0.165630507  0.044983425

VASP's OUTCAR for polymorph S1, relaxed in r2SCAN+D4
  FREE ENERGIE OF THE ION-ELECTRON SYSTEM (eV)
  ---------------------------------------------------
  free  energy   TOTEN  =      -270.63961728 eV
  energy  without entropy=     -270.60611740  energy(sigma->0) =     -270.62286734
  Edisp (eV):   -2.40632
  in kB      -2.70178    -3.35544    -4.20925     0.01203    -0.90840     0.01025
  external pressure =       -3.42 kB  Pullay stress =        0.00 kB
 VOLUME and BASIS-vectors are now :
 -----------------------------------------------------------------------------
  energy-cutoff  :      600.00
  volume of cell :      475.98
      direct lattice vectors                 reciprocal lattice vectors
     3.498448121 -0.000256658 -0.000467212     0.285841103  0.000325748  0.000400491
    -0.006933798  6.085483900 -0.000920680     0.000012779  0.164326303  0.005414971
    -0.030485171 -0.736728077 22.357311256     0.000005974  0.000006774  0.044728329
  length of vectors
     3.498448161  6.085487920 22.369467231     0.285841569  0.164415498  0.044728330

VASP's OUTCAR for polymorph S1, relaxed in r2SCAN+rVV10
  FREE ENERGIE OF THE ION-ELECTRON SYSTEM (eV)
  ---------------------------------------------------
  free  energy   TOTEN  =      -264.34471898 eV
  energy  without entropy=     -264.31134948  energy(sigma->0) =     -264.32803423
  in kB      -3.19899    -3.97748    -4.65877    -0.02645    -0.78483    -0.03930
  external pressure =       -3.95 kB  Pullay stress =        0.00 kB
 VOLUME and BASIS-vectors are now :
 -----------------------------------------------------------------------------
  energy-cutoff  :      600.00
  volume of cell :      473.64
      direct lattice vectors                 reciprocal lattice vectors
     3.499715954  0.000315709  0.000329134     0.285737418  0.000273369  0.000345096
    -0.005834477  6.077817256  0.016351960    -0.000015383  0.164517234  0.005762384
    -0.026144568 -0.779868806 22.265342335    -0.000004213 -0.000120828  0.044908614
  length of vectors
     3.499715984  6.077842054 22.279011383     0.285737757  0.164618121  0.044908777

VASP's OUTCAR for polymorph S3, relaxed in r2SCAN+D3(BJ)
  FREE ENERGIE OF THE ION-ELECTRON SYSTEM (eV)
  ---------------------------------------------------
  free  energy   TOTEN  =      -271.08407424 eV
  energy  without entropy=     -271.05136429  energy(sigma->0) =     -271.06771927
 Edisp (eV)   -2.89134
  in kB      -3.83047    -4.29521    -5.24195     0.00250     0.89921     0.00664
  external pressure =       -4.46 kB  Pullay stress =        0.00 kB
 VOLUME and BASIS-vectors are now :
 -----------------------------------------------------------------------------
  energy-cutoff  :      600.00
  volume of cell :      477.89
      direct lattice vectors                 reciprocal lattice vectors
     3.502575968 -0.000586071  0.001356896     0.285512403 -0.000390567 -0.021454590
     0.008698093  6.056612552  0.005495228     0.000027916  0.165109432 -0.000745978
     1.692996889  0.101497794 22.528138069    -0.000017204 -0.000040251  0.044390407
  length of vectors
     3.502576280  6.056621291 22.591891136     0.286317629  0.165111119  0.044390428

VASP's OUTCAR for polymorph S3, relaxed in r2SCAN+D4
  FREE ENERGIE OF THE ION-ELECTRON SYSTEM (eV)
  ---------------------------------------------------
  free  energy   TOTEN  =      -270.60972735 eV
  energy  without entropy=     -270.57615349  energy(sigma->0) =     -270.59294042
  Edisp (eV):   -2.39104
  in kB      -3.13198    -3.76391    -4.40891    -0.00580     0.78710     0.00395
  external pressure =       -3.77 kB  Pullay stress =        0.00 kB
 VOLUME and BASIS-vectors are now :
 -----------------------------------------------------------------------------
  energy-cutoff  :      600.00
  volume of cell :      480.18
      direct lattice vectors                 reciprocal lattice vectors
     3.498401102 -0.000438902  0.000915409     0.285850412 -0.000418513 -0.021391071
     0.008941871  6.084884629  0.000441065     0.000020777  0.164341667 -0.000608222
     1.688161043  0.083270579 22.557387996    -0.000011601 -0.000003196  0.044332254
  length of vectors
     3.498401250  6.084891215 22.620622778     0.286649981  0.164342794  0.044332255

VASP's OUTCAR for polymorph S3, relaxed in r2SCAN+rVV10
  FREE ENERGIE OF THE ION-ELECTRON SYSTEM (eV)
  ---------------------------------------------------
  free  energy   TOTEN  =      -264.30819242 eV
  energy  without entropy=     -264.27458550  energy(sigma->0) =     -264.29138896
  in kB      -2.64560    -3.31205    -4.10111     0.00173     0.83969     0.00538
  external pressure =       -3.35 kB  Pullay stress =        0.00 kB
 VOLUME and BASIS-vectors are now :
 -----------------------------------------------------------------------------
  energy-cutoff  :      600.00
  volume of cell :      476.54
      direct lattice vectors                 reciprocal lattice vectors
     3.498469639  0.000182170 -0.000371380     0.285837016 -0.000502728 -0.021457563
     0.009385597  6.070298559 -0.017194666    -0.000008691  0.164733537 -0.001066141
     1.684705042  0.145309600 22.438616262     0.000004724  0.000126227  0.044564856
  length of vectors
     3.498469663  6.070330167 22.502240904     0.286641727  0.164736987  0.044565035

VASP's OUTCAR for polymorph S2, relaxed in r2SCAN+D3(BJ)
  FREE ENERGIE OF THE ION-ELECTRON SYSTEM (eV)
  ---------------------------------------------------
  free  energy   TOTEN  =      -542.20271649 eV
  energy  without entropy=     -542.14832887  energy(sigma->0) =     -542.17552268
 Edisp (eV)   -5.74780
  in kB      -5.58555    -5.42522    -5.65171    -0.01966    -0.10339    -0.03067
  external pressure =       -5.55 kB  Pullay stress =        0.00 kB
 VOLUME and BASIS-vectors are now :
 -----------------------------------------------------------------------------
  energy-cutoff  :      600.00
  volume of cell :      960.61
      direct lattice vectors                 reciprocal lattice vectors
     3.504799721  0.000119561  0.000535996     0.285323032 -0.000086995 -0.000137463
     0.003687147 12.134472594 -0.026280001    -0.000000027  0.082370441 -0.018194158
     0.012397357  4.986733151 22.576444855    -0.000006774  0.000095885  0.044272778
  length of vectors
     3.504799764 12.134501612 23.120629825     0.285323079  0.084355894  0.044272882

VASP's OUTCAR for polymorph S2, relaxed in r2SCAN+D4
  FREE ENERGIE OF THE ION-ELECTRON SYSTEM (eV)
  ---------------------------------------------------
  free  energy   TOTEN  =      -541.25194650 eV
  energy  without entropy=     -541.19071220  energy(sigma->0) =     -541.22132935
  Edisp (eV):   -4.79433
  in kB      -3.48012    -3.53446    -3.56460     0.00296    -0.09893     0.00295
  external pressure =       -3.53 kB  Pullay stress =        0.00 kB
 VOLUME and BASIS-vectors are now :
 -----------------------------------------------------------------------------
  energy-cutoff  :      600.00
  volume of cell :      956.50
      direct lattice vectors                 reciprocal lattice vectors
     3.498850122  0.000046679 -0.000057846     0.285808183 -0.000040528 -0.000075051
     0.001713453 12.144005607 -0.032747951    -0.000001402  0.082295492 -0.018416033
     0.006621634  5.034507065 22.497637304     0.000000733  0.000119791  0.044422305
  length of vectors
     3.498850123 12.144049882 23.054066658     0.285808196  0.084330886  0.044422467

VASP's OUTCAR for polymorph S2, relaxed in r2SCAN+rVV10
  FREE ENERGIE OF THE ION-ELECTRON SYSTEM (eV)
  ---------------------------------------------------
  free  energy   TOTEN  =      -528.65081644 eV
  energy  without entropy=     -528.58713838  energy(sigma->0) =     -528.61897741
  in kB      -2.80436    -3.21539    -3.80525    -0.00808    -0.92004    -0.01232
  external pressure =       -3.28 kB  Pullay stress =        0.00 kB
 VOLUME and BASIS-vectors are now :
 -----------------------------------------------------------------------------
  energy-cutoff  :      600.00
  volume of cell :      952.12
      direct lattice vectors                 reciprocal lattice vectors
     3.499150283  0.000000000 -0.000000000     0.285783667 -0.000160528 -0.000223000
     0.006808769 12.121432071 -0.000000000    -0.000000000  0.082498503 -0.018710528
     0.020376050  5.091137670 22.447855393     0.000000000  0.000000000  0.044547685
  length of vectors
     3.499150283 12.121433983 23.017956245     0.285783799  0.084593657  0.044547685

VASP's OUTCAR for polymorph S4, relaxed in r2SCAN+D3(BJ)
  FREE ENERGIE OF THE ION-ELECTRON SYSTEM (eV)
  ---------------------------------------------------
  free  energy   TOTEN  =      -271.07281679 eV
  energy  without entropy=     -271.04439148  energy(sigma->0) =     -271.05860413
 Edisp (eV)   -2.83511
  in kB      -6.34238    -6.87170    -7.25815     0.00698    -0.60526    -0.00037
  external pressure =       -6.82 kB  Pullay stress =        0.00 kB
 VOLUME and BASIS-vectors are now :
 -----------------------------------------------------------------------------
  energy-cutoff  :      600.00
  volume of cell :      486.43
      direct lattice vectors                 reciprocal lattice vectors
     3.505560036  0.000190889  0.000076671     0.285261116  0.000082718  0.000205818
    -0.001758665  6.078038042 -0.005265849    -0.000009158  0.164534628  0.009066876
    -0.016107788 -1.258118912 22.830794454    -0.000000960  0.000037949  0.043802581
  length of vectors
     3.505560042  6.078040578 22.865438943     0.285261202  0.164784259  0.043802598

VASP's OUTCAR for polymorph S4, relaxed in r2SCAN+D4
  FREE ENERGIE OF THE ION-ELECTRON SYSTEM (eV)
  ---------------------------------------------------
  free  energy   TOTEN  =      -270.60564093 eV
  energy  without entropy=     -270.57460792  energy(sigma->0) =     -270.59012442
  Edisp (eV):   -2.38169
  in kB      -2.80768    -3.38884    -3.81003    -0.00476    -0.80894    -0.00932
  external pressure =       -3.34 kB  Pullay stress =        0.00 kB
 VOLUME and BASIS-vectors are now :
 -----------------------------------------------------------------------------
  energy-cutoff  :      600.00
  volume of cell :      481.29
      direct lattice vectors                 reciprocal lattice vectors
     3.499625655  0.000184552  0.000208649     0.285744832  0.000083335  0.000196256
    -0.001766074  6.059890843 -0.001816303    -0.000009241  0.165022177  0.009027584
    -0.015225142 -1.241518669 22.694662882    -0.000002628  0.000013206  0.044063944
  length of vectors
     3.499625666  6.059891372 22.728601447     0.285744911  0.165268921  0.044063946

VASP's OUTCAR for polymorph S4, relaxed in r2SCAN+rVV10
  FREE ENERGIE OF THE ION-ELECTRON SYSTEM (eV)
  ---------------------------------------------------
  free  energy   TOTEN  =      -264.30451201 eV
  energy  without entropy=     -264.27287055  energy(sigma->0) =     -264.28869128
  in kB      -2.54825    -3.27764    -3.77891     0.01809    -0.88479    -0.00121
  external pressure =       -3.20 kB  Pullay stress =        0.00 kB
 VOLUME and BASIS-vectors are now :
 -----------------------------------------------------------------------------
  energy-cutoff  :      600.00
  volume of cell :      477.97
      direct lattice vectors                 reciprocal lattice vectors
     3.499436272 -0.000296988 -0.001246599     0.285760358  0.000074340  0.000112231
    -0.001571825  6.042925001 -0.000610620     0.000017249  0.165483689  0.008997940
    -0.008557344 -1.228978869 22.602519516     0.000015761  0.000004475  0.044243105
  length of vectors
     3.499436506  6.042925236 22.635908437     0.285760390  0.165728134  0.044243108

VASP's OUTCAR for polymorph S18, relaxed in r2SCAN+D3(BJ)
  FREE ENERGIE OF THE ION-ELECTRON SYSTEM (eV)
  ---------------------------------------------------
  free  energy   TOTEN  =      -541.41028839 eV
  energy  without entropy=     -541.36329137  energy(sigma->0) =     -541.38678988
 Edisp (eV)   -5.59754
  in kB      -3.68129    -2.65500    -2.49665    -0.09383    -0.21047     0.15287
  external pressure =       -2.94 kB  Pullay stress =        0.00 kB
 VOLUME and BASIS-vectors are now :
 -----------------------------------------------------------------------------
  energy-cutoff  :      600.00
  volume of cell :      970.70
      direct lattice vectors                 reciprocal lattice vectors
     7.012586983 -0.001280323 -0.000705283     0.142595807 -0.020221539 -0.012209041
     1.759693538 12.381463112  0.045267909     0.000010415  0.080922902 -0.043347648
     1.809908664  5.999936192 11.201325152     0.000008936 -0.000328307  0.089449564
  length of vectors
     7.012587136 12.505966549 12.835290758     0.144539045  0.091801606  0.089450167

VASP's OUTCAR for polymorph S18, relaxed in r2SCAN+D4
  FREE ENERGIE OF THE ION-ELECTRON SYSTEM (eV)
  ---------------------------------------------------
  free  energy   TOTEN  =      -540.51298143 eV
  energy  without entropy=     -540.47076222  energy(sigma->0) =     -540.49187183
  Edisp (eV):   -4.58020
  in kB      -3.81138    -3.89204    -3.88070     0.11764     0.09938     0.03140
  external pressure =       -3.86 kB  Pullay stress =        0.00 kB
 VOLUME and BASIS-vectors are now :
 -----------------------------------------------------------------------------
  energy-cutoff  :      600.00
  volume of cell :      991.38
      direct lattice vectors                 reciprocal lattice vectors
     7.015875666 -0.000024148  0.006605261     0.142545750 -0.020021158 -0.012678431
     1.762297426 12.554334817 -0.011382770     0.000039970  0.079609922 -0.042163702
     1.837519615  5.957951260 11.251039736    -0.000083645  0.000092296  0.088845460
  length of vectors
     7.015878775 12.677426571 12.863108360     0.144502181  0.090086176  0.088845548

VASP's OUTCAR for polymorph S18, relaxed in r2SCAN+rVV10
  FREE ENERGIE OF THE ION-ELECTRON SYSTEM (eV)
  ---------------------------------------------------
  free  energy   TOTEN  =      -527.93299959 eV
  energy  without entropy=     -527.88478655  energy(sigma->0) =     -527.90889307
  in kB      -5.52126    -4.11731    -4.21174    -0.00316    -0.15450     0.15988
  external pressure =       -4.62 kB  Pullay stress =        0.00 kB
 VOLUME and BASIS-vectors are now :
 -----------------------------------------------------------------------------
  energy-cutoff  :      600.00
  volume of cell :      984.89
      direct lattice vectors                 reciprocal lattice vectors
     7.029048088 -0.006442277  0.007913049     0.142261792 -0.020269703 -0.012076491
     1.777543611 12.477074550 -0.002488344     0.000121720  0.080121097 -0.042893075
     1.809252992  6.008391560 11.228366181    -0.000100230  0.000032041  0.089059157
  length of vectors
     7.029055495 12.603057439 12.862751363     0.144205132  0.090880256  0.089059219

VASP's OUTCAR for polymorph S21, relaxed in r2SCAN+D3(BJ)
  FREE ENERGIE OF THE ION-ELECTRON SYSTEM (eV)
  ---------------------------------------------------
  free  energy   TOTEN  =      -270.79558273 eV
  energy  without entropy=     -270.76283332  energy(sigma->0) =     -270.77920802
 Edisp (eV)   -2.80254
  in kB      -2.72616    -4.27149    -4.51224     0.01433    -0.33361    -0.00526
  external pressure =       -3.84 kB  Pullay stress =        0.00 kB
 VOLUME and BASIS-vectors are now :
 -----------------------------------------------------------------------------
  energy-cutoff  :      600.00
  volume of cell :      479.39
      direct lattice vectors                 reciprocal lattice vectors
     3.494903008  0.000000000 -0.000000000     0.286130973  0.000015658  0.021857102
    -0.000330762  6.044389153 -0.000000000     0.000000000  0.165442690  0.010447414
    -1.733455291 -1.433064767 22.693661965     0.000000000  0.000000000  0.044065167
  length of vectors
     3.494903008  6.044389162 22.804842364     0.286964575  0.165772230  0.044065167

VASP's OUTCAR for polymorph S21, relaxed in r2SCAN+D4
  FREE ENERGIE OF THE ION-ELECTRON SYSTEM (eV)
  ---------------------------------------------------
  free  energy   TOTEN  =      -270.33722024 eV
  energy  without entropy=     -270.30425754  energy(sigma->0) =     -270.32073889
  Edisp (eV):   -2.32532
  in kB      -3.35727    -1.81810    -3.41407    -0.00000    -0.00000    -0.27540
  external pressure =       -2.86 kB  Pullay stress =        0.00 kB
 VOLUME and BASIS-vectors are now :
 -----------------------------------------------------------------------------
  energy-cutoff  :      600.00
  volume of cell :      482.76
      direct lattice vectors                 reciprocal lattice vectors
     0.000000000  3.498152171  0.000000000     0.021925820  0.285865209  0.001381421
    -0.381283187  0.000000000  6.051699069     0.000022540 -0.000000000  0.165244270
    22.804360493 -1.749076086 -0.003110598     0.043851639 -0.000000000  0.002762843
  length of vectors
     3.498152171  6.063698417 22.871338708     0.286708157  0.165244271  0.043938589

VASP's OUTCAR for polymorph S21, relaxed in r2SCAN+rVV10
  FREE ENERGIE OF THE ION-ELECTRON SYSTEM (eV)
  ---------------------------------------------------
  free  energy   TOTEN  =      -264.08875721 eV
  energy  without entropy=     -264.05604391  energy(sigma->0) =     -264.07240056
  in kB      -2.50580    -3.91890    -3.98182    -0.02092     0.23052     0.03323
  external pressure =       -3.47 kB  Pullay stress =        0.00 kB
 VOLUME and BASIS-vectors are now :
 -----------------------------------------------------------------------------
  energy-cutoff  :      600.00
  volume of cell :      480.78
      direct lattice vectors                 reciprocal lattice vectors
     3.499150309  0.000053020 -0.000907141     0.285777986  0.000072978 -0.021901203
     0.000290472  6.052250323  0.023957096    -0.000005022  0.165266247 -0.009712912
     1.739864555  1.334577454 22.707081047     0.000011422 -0.000174361  0.044048499
  length of vectors
     3.499150427  6.052297746 22.812710390     0.286615989  0.165551421  0.044048845

VASP's OUTCAR for polymorph S28, relaxed in r2SCAN+D3(BJ)
  FREE ENERGIE OF THE ION-ELECTRON SYSTEM (eV)
  ---------------------------------------------------
  free  energy   TOTEN  =      -541.17705549 eV
  energy  without entropy=     -541.13695086  energy(sigma->0) =     -541.15700317
 Edisp (eV)   -5.64048
  in kB      -4.45359    -4.49977    -4.67185    -0.10108     0.74134     0.04015
  external pressure =       -4.54 kB  Pullay stress =        0.00 kB
 VOLUME and BASIS-vectors are now :
 -----------------------------------------------------------------------------
  energy-cutoff  :      600.00
  volume of cell :      976.87
      direct lattice vectors                 reciprocal lattice vectors
     3.549404256  0.000588573  0.002921579     0.281725168  0.037843295  0.007261494
    -1.707866555 12.713912519  0.001741539    -0.000022624  0.078649360  0.011641831
    -0.127526847 -3.204089632 21.645797407    -0.000038023 -0.000011436  0.046196427
  length of vectors
     3.549405507 12.828109087 21.882024560     0.284348228  0.079506318  0.046196445

VASP's OUTCAR for polymorph S28, relaxed in r2SCAN+D4
  FREE ENERGIE OF THE ION-ELECTRON SYSTEM (eV)
  ---------------------------------------------------
  free  energy   TOTEN  =      -540.23981321 eV
  energy  without entropy=     -540.20008455  energy(sigma->0) =     -540.21994888
  Edisp (eV):   -4.64883
  in kB      -3.80128    -4.25249    -4.34121     0.08453     0.65806     0.20959
  external pressure =       -4.13 kB  Pullay stress =        0.00 kB
 VOLUME and BASIS-vectors are now :
 -----------------------------------------------------------------------------
  energy-cutoff  :      600.00
  volume of cell :      987.90
      direct lattice vectors                 reciprocal lattice vectors
     3.552901546  0.000582289  0.004011655     0.281445879  0.037711886  0.007114617
    -1.709573947 12.757652837  0.005256328    -0.000025873  0.078376104  0.011538089
    -0.121011247 -3.208250785 21.792781934    -0.000051803 -0.000025846  0.045882660
  length of vectors
     3.552903858 12.871688957 22.028001754     0.284050325  0.079220842  0.045882697

VASP's OUTCAR for polymorph S28, relaxed in r2SCAN+rVV10
  FREE ENERGIE OF THE ION-ELECTRON SYSTEM (eV)
  ---------------------------------------------------
  free  energy   TOTEN  =      -527.61520410 eV
  energy  without entropy=     -527.57426683  energy(sigma->0) =     -527.59473547
  in kB      -3.78233    -4.49845    -4.35781    -0.09797     0.94022     0.18306
  external pressure =       -4.21 kB  Pullay stress =        0.00 kB
 VOLUME and BASIS-vectors are now :
 -----------------------------------------------------------------------------
  energy-cutoff  :      600.00
  volume of cell :      981.67
      direct lattice vectors                 reciprocal lattice vectors
     3.553731836 -0.000000000 -0.000000000     0.281394333  0.037824457  0.007488628
    -1.712061436 12.736848546  0.000000000     0.000000000  0.078512357  0.011639081
    -0.145000827 -3.215146375 21.688029321     0.000000000 -0.000000000  0.046108385
  length of vectors
     3.553731836 12.851399349 21.925528666     0.284023837  0.079370387  0.046108385

VASP's OUTCAR for polymorph F3, relaxed in r2SCAN+D3(BJ)
  FREE ENERGIE OF THE ION-ELECTRON SYSTEM (eV)
  ---------------------------------------------------
  free  energy   TOTEN  =      -270.88114223 eV
  energy  without entropy=     -270.85266232  energy(sigma->0) =     -270.86690227
 Edisp (eV)   -2.86972
  in kB      -2.59308    -3.27008    -3.14140     0.00594    -0.14957     0.00698
  external pressure =       -3.00 kB  Pullay stress =        0.00 kB
 VOLUME and BASIS-vectors are now :
 -----------------------------------------------------------------------------
  energy-cutoff  :      600.00
  volume of cell :      480.98
      direct lattice vectors                 reciprocal lattice vectors
     3.499891777 -0.000425845 -0.000355782     0.285727620  0.000243234  0.043974374
    -0.006536184 12.121516262 -0.024577777     0.000014018  0.082577131  0.039057366
    -1.742009739 -5.367350893 11.348559890     0.000008988  0.000178846  0.088202873
  length of vectors
     3.499891821 12.121542941 12.674102142     0.289091815  0.091348019  0.088203055

VASP's OUTCAR for polymorph F3, relaxed in r2SCAN+D4
  FREE ENERGIE OF THE ION-ELECTRON SYSTEM (eV)
  ---------------------------------------------------
  free  energy   TOTEN  =      -270.41361855 eV
  energy  without entropy=     -270.38553892  energy(sigma->0) =     -270.39957874
  Edisp (eV):   -2.34779
  in kB      -3.45231    -4.57973    -4.36425     0.00148    -0.27928     0.01024
  external pressure =       -4.13 kB  Pullay stress =        0.00 kB
 VOLUME and BASIS-vectors are now :
 -----------------------------------------------------------------------------
  energy-cutoff  :      600.00
  volume of cell :      489.63
      direct lattice vectors                 reciprocal lattice vectors
     3.499167716 -0.000259300 -0.000339667     0.285786432  0.000026000  0.043128407
    -0.005255861 12.107623996  0.027528402     0.000009847  0.082505144  0.038461914
    -1.741768522 -5.381753251 11.544913575     0.000008385 -0.000196730  0.086527790
  length of vectors
     3.499167742 12.107656432 12.856206871     0.289022395  0.091029763  0.086528014

VASP's OUTCAR for polymorph F3, relaxed in r2SCAN+rVV10
  FREE ENERGIE OF THE ION-ELECTRON SYSTEM (eV)
  ---------------------------------------------------
  free  energy   TOTEN  =      -264.10290807 eV
  energy  without entropy=     -264.07449387  energy(sigma->0) =     -264.08870097
  in kB      -4.37527    -5.28390    -5.13682    -0.00078     0.10660     0.00310
  external pressure =       -4.93 kB  Pullay stress =        0.00 kB
 VOLUME and BASIS-vectors are now :
 -----------------------------------------------------------------------------
  energy-cutoff  :      600.00
  volume of cell :      487.78
      direct lattice vectors                 reciprocal lattice vectors
     3.501693223  0.000555206  0.001675207     0.285596944 -0.000263479 -0.043419941
     0.002474965 12.089300018 -0.057080519     0.000005646  0.082532896 -0.039155934
     1.753022233  5.454616724 11.497496475    -0.000041584  0.000409782  0.086787389
  length of vectors
     3.501693667 12.089435026 12.845947055     0.288878824  0.091350239  0.086788366

VASP's OUTCAR for polymorph S24, relaxed in r2SCAN+D4
  FREE ENERGIE OF THE ION-ELECTRON SYSTEM (eV)
  ---------------------------------------------------
  free  energy   TOTEN  =      -811.43905668 eV
  energy  without entropy=     -811.38419607  energy(sigma->0) =     -811.41162638
  Edisp (eV):   -7.20002
  in kB      -3.85172    -4.00459    -3.12957    -0.18571     0.08729    -0.10475
  external pressure =       -3.66 kB  Pullay stress =        0.00 kB
 VOLUME and BASIS-vectors are now :
 -----------------------------------------------------------------------------
  energy-cutoff  :      600.00
  volume of cell :     1433.70
      direct lattice vectors                 reciprocal lattice vectors
     7.011705900 -0.010809173 -0.010846803     0.142686047  0.030358040  0.013317281
    -1.942032022  9.128371296 -0.001395704     0.000199627  0.109594070  0.019831177
    -1.229336171 -4.053020992 22.410796894     0.000069072  0.000021519  0.044629030
  length of vectors
     7.011722622  9.332665902 22.807500170     0.146486411  0.111374034  0.044629089

VASP's OUTCAR for polymorph S24, relaxed in r2SCAN+rVV10
  FREE ENERGIE OF THE ION-ELECTRON SYSTEM (eV)
  ---------------------------------------------------
  free  energy   TOTEN  =      -792.51166602 eV
  energy  without entropy=     -792.45273464  energy(sigma->0) =     -792.48220033
  in kB      -5.38225    -5.36286    -5.46431     0.07038     0.02690    -0.17432
  external pressure =       -5.40 kB  Pullay stress =        0.00 kB
 VOLUME and BASIS-vectors are now :
 -----------------------------------------------------------------------------
  energy-cutoff  :      600.00
  volume of cell :     1427.37
      direct lattice vectors                 reciprocal lattice vectors
     6.994048700 -0.002682554 -0.000761584     0.142991661  0.030072347  0.013092688
    -1.919570531  9.127368914  0.000089690     0.000044183  0.109569696  0.019817403
    -1.196999400 -4.043940305 22.361466379     0.000004870  0.000000585  0.044720153
  length of vectors
     6.994049256  9.327036738 22.755690264     0.146705077  0.111347428  0.044720153

VASP's OUTCAR for polymorph S40, relaxed in r2SCAN+D3(BJ)
  FREE ENERGIE OF THE ION-ELECTRON SYSTEM (eV)
  ---------------------------------------------------
  free  energy   TOTEN  =      -541.41522614 eV
  energy  without entropy=     -541.38512036  energy(sigma->0) =     -541.40017325
 Edisp (eV)   -5.45683
  in kB      -4.58821    -4.44416    -4.33598    -0.02782    -0.58046     0.00110
  external pressure =       -4.46 kB  Pullay stress =        0.00 kB
 VOLUME and BASIS-vectors are now :
 -----------------------------------------------------------------------------
  energy-cutoff  :      600.00
  volume of cell :      979.83
      direct lattice vectors                 reciprocal lattice vectors
     6.967605868  0.001915353 -0.001306845     0.143524748 -0.020481924 -0.011750702
     1.736007320 12.160757905  0.007173879    -0.000030040  0.082259366 -0.039599295
     1.741811828  5.569164858 11.567469782     0.000016233 -0.000053329  0.086472560
  length of vectors
     6.967606253 12.284046797 12.955919991     0.145454259  0.091294623  0.086472578
